# A comparison of methods: TaBi6SbF40 (part 2 of 2)

The nominal charges in TaBi6SbF40 are Ta +5, Bi +5, Sb +5 and F -1.

VASP's OUTCAR for polymorph S82, relaxed in r2SCAN+D3(BJ)
  FREE ENERGIE OF THE ION-ELECTRON SYSTEM (eV)
  ---------------------------------------------------
  free  energy   TOTEN  =      -657.95447289 eV
  energy  without entropy=     -657.95447289  energy(sigma->0) =     -657.95447289
 Edisp (eV)   -2.33942
  in kB      -4.99271    -4.95960    -4.89059     0.17319    -0.12788     0.13392
  external pressure =       -4.95 kB  Pullay stress =        0.00 kB
 VOLUME and BASIS-vectors are now :
 -----------------------------------------------------------------------------
  energy-cutoff  :      600.00
  volume of cell :      686.46
      direct lattice vectors                 reciprocal lattice vectors
     7.648548682  0.034776107  0.029742007     0.131070706 -0.040708280 -0.036480521
     2.944591111  9.510591257 -0.033173277    -0.000436049  0.105242849 -0.010920503
     2.940706907  0.993490540  9.457026007    -0.000413742  0.000497196  0.105817911
  length of vectors
     7.648685567  9.956056616  9.953397483     0.142012403  0.105808812  0.105819888

VASP's OUTCAR for polymorph S82, relaxed in r2SCAN+D4
  FREE ENERGIE OF THE ION-ELECTRON SYSTEM (eV)
  ---------------------------------------------------
  free  energy   TOTEN  =      -657.90687181 eV
  energy  without entropy=     -657.90687181  energy(sigma->0) =     -657.90687181
  Edisp (eV):   -2.30148
  in kB      -3.60788    -3.56436    -3.62610    -0.10832     0.10660    -0.06309
  external pressure =       -3.60 kB  Pullay stress =        0.00 kB
 VOLUME and BASIS-vectors are now :
 -----------------------------------------------------------------------------
  energy-cutoff  :      600.00
  volume of cell :      683.04
      direct lattice vectors                 reciprocal lattice vectors
     7.633792127  0.030797734  0.026233625     0.131285881 -0.040676640 -0.036456096
     2.934047684  9.495519272 -0.028713516    -0.000387412  0.105399267 -0.011002427
     2.930243366  0.996276692  9.440791281    -0.000365989  0.000433595  0.105991164
  length of vectors
     7.633899328  9.938528388  9.935161470     0.142195705  0.105972680  0.105992683

VASP's OUTCAR for polymorph S82, relaxed in r2SCAN+rVV10
  FREE ENERGIE OF THE ION-ELECTRON SYSTEM (eV)
  ---------------------------------------------------
  free  energy   TOTEN  =      -641.35637115 eV
  energy  without entropy=     -641.35637115  energy(sigma->0) =     -641.35637115
  in kB      -3.74331    -3.71582    -3.67423     0.05233    -0.03195     0.01350
  external pressure =       -3.71 kB  Pullay stress =        0.00 kB
 VOLUME and BASIS-vectors are now :
 -----------------------------------------------------------------------------
  energy-cutoff  :      600.00
  volume of cell :      664.49
      direct lattice vectors                 reciprocal lattice vectors
     7.561647939 -0.065769195 -0.060428940     0.131587788 -0.041137682 -0.037628982
     2.948783294  9.376041055  0.061529063     0.000841375  0.106459666 -0.010584095
     2.951235231  0.904418325  9.331659404     0.000846574 -0.000968345  0.106988190
  length of vectors
     7.562175401  9.829000692  9.828918004     0.142911144  0.106987810  0.106995921

VASP's OUTCAR for polymorph S209, relaxed in r2SCAN+D3(BJ)
  FREE ENERGIE OF THE ION-ELECTRON SYSTEM (eV)
  ---------------------------------------------------
  free  energy   TOTEN  =      -657.58655967 eV
  energy  without entropy=     -657.58655967  energy(sigma->0) =     -657.58655967
 Edisp (eV)   -2.12718
  in kB      -3.85510    -3.83587    -3.77422    -0.15739     0.16173     0.06575
  external pressure =       -3.82 kB  Pullay stress =        0.00 kB
 VOLUME and BASIS-vectors are now :
 -----------------------------------------------------------------------------
  energy-cutoff  :      600.00
  volume of cell :      750.96
      direct lattice vectors                 reciprocal lattice vectors
     7.654684609  0.010386903  0.014789942     0.130685121 -0.042644405  0.006055193
     3.178597539  9.743937714  0.021307823    -0.000075462  0.102724885 -0.033087257
     0.592481433  3.246808690 10.078905427    -0.000191610 -0.000154594  0.099278187
  length of vectors
     7.654705945 10.249305270 10.605523822     0.137600188  0.107922075  0.099278493

VASP's OUTCAR for polymorph S209, relaxed in r2SCAN+D4
  FREE ENERGIE OF THE ION-ELECTRON SYSTEM (eV)
  ---------------------------------------------------
  free  energy   TOTEN  =      -657.55179580 eV
  energy  without entropy=     -657.55179580  energy(sigma->0) =     -657.55179580
  Edisp (eV):   -2.08903
  in kB      -3.62847    -4.81989    -3.67982    -0.04726     0.16517     0.11958
  external pressure =       -4.04 kB  Pullay stress =        0.00 kB
 VOLUME and BASIS-vectors are now :
 -----------------------------------------------------------------------------
  energy-cutoff  :      600.00
  volume of cell :      752.59
      direct lattice vectors                 reciprocal lattice vectors
     7.647799842  0.025141095  0.023426299     0.130878868 -0.042781903  0.005984581
     3.194277318  9.777905665  0.042445005    -0.000235037  0.102492570 -0.033264427
     0.609404132  3.275433603 10.087784488    -0.000302944 -0.000331894  0.099255859
  length of vectors
     7.647877045 10.286527517 10.623710960     0.137823745  0.107755762  0.099256876

VASP's OUTCAR for polymorph S209, relaxed in r2SCAN+rVV10
  FREE ENERGIE OF THE ION-ELECTRON SYSTEM (eV)
  ---------------------------------------------------
  free  energy   TOTEN  =      -640.83642819 eV
  energy  without entropy=     -640.83642819  energy(sigma->0) =     -640.83642819
  in kB      -4.50116    -4.07623    -4.02367     0.14347     0.15477    -0.08401
  external pressure =       -4.20 kB  Pullay stress =        0.00 kB
 VOLUME and BASIS-vectors are now :
 -----------------------------------------------------------------------------
  energy-cutoff  :      600.00
  volume of cell :      721.58
      direct lattice vectors                 reciprocal lattice vectors
     7.603282965 -0.024856426 -0.054280281     0.131420183 -0.043691511  0.005726879
     3.174969019  9.537159808 -0.098148708     0.000097399  0.104468678 -0.034195927
     0.646385594  3.243207243  9.909850737     0.000720806  0.000795358  0.100602380
  length of vectors
     7.603517347 10.052237494 10.447073714     0.138611002  0.109923044  0.100608106

VASP's OUTCAR for BiF5, relaxed in r2SCAN+D3(BJ)
  FREE ENERGIE OF THE ION-ELECTRON SYSTEM (eV)
  ---------------------------------------------------
  free  energy   TOTEN  =       -85.79553247 eV
  energy  without entropy=      -85.79553247  energy(sigma->0) =      -85.79553247
 Edisp (eV)   -0.29754
  in kB      -3.92088    -3.92088    -4.15328    -0.00282     0.00000     0.00000
  external pressure =       -4.00 kB  Pullay stress =        0.00 kB
 VOLUME and BASIS-vectors are now :
 -----------------------------------------------------------------------------
  energy-cutoff  :      600.00
  volume of cell :       86.70
      direct lattice vectors                 reciprocal lattice vectors
     0.000000000  0.000000000 -4.272395231    -0.156967309  0.000000000 -0.234060742
     3.185376643 -3.185376643 -2.136197616     0.156967309 -0.156967309 -0.000000000
    -3.185376643 -3.185376643  2.136197616    -0.156967309 -0.156967309 -0.000000000
  length of vectors
     4.272395231  4.985638271  4.985638271     0.281821162  0.221985297  0.221985297

VASP's OUTCAR for BiF5, relaxed in r2SCAN+D4
  FREE ENERGIE OF THE ION-ELECTRON SYSTEM (eV)
  ---------------------------------------------------
  free  energy   TOTEN  =       -85.80055137 eV
  energy  without entropy=      -85.80055137  energy(sigma->0) =      -85.80055137
  Edisp (eV):   -0.30217
  in kB      -3.88468    -3.88468    -4.17122    -0.00282     0.00000     0.00000
  external pressure =       -3.98 kB  Pullay stress =        0.00 kB
 VOLUME and BASIS-vectors are now :
 -----------------------------------------------------------------------------
  energy-cutoff  :      600.00
  volume of cell :       86.80
      direct lattice vectors                 reciprocal lattice vectors
    -0.000000000  0.000000000 -4.272662658    -0.156881434 -0.000000000 -0.234046093
     3.187120274 -3.187120274 -2.136331329     0.156881434 -0.156881434 -0.000000000
    -3.187120274 -3.187120274  2.136331329    -0.156881434 -0.156881434 -0.000000000
  length of vectors
     4.272662658  4.987923700  4.987923700     0.281761172  0.221863852  0.221863852

VASP's OUTCAR for BiF5, relaxed in r2SCAN+rVV10
  FREE ENERGIE OF THE ION-ELECTRON SYSTEM (eV)
  ---------------------------------------------------
  free  energy   TOTEN  =       -83.69684848 eV
  energy  without entropy=      -83.69684848  energy(sigma->0) =      -83.69684848
  in kB      -4.18229    -4.18229    -4.45662     0.00286    -0.00000    -0.00000
  external pressure =       -4.27 kB  Pullay stress =        0.00 kB
 VOLUME and BASIS-vectors are now :
 -----------------------------------------------------------------------------
  energy-cutoff  :      600.00
  volume of cell :       84.50
      direct lattice vectors                 reciprocal lattice vectors
    -0.000000000 -0.000000000 -4.265860357    -0.158875356 -0.000000000 -0.234419300
     3.147121203 -3.147121203 -2.132930178     0.158875356 -0.158875356 -0.000000000
    -3.147121203 -3.147121203  2.132930178    -0.158875356 -0.158875356  0.000000000
  length of vectors
     4.265860357  4.935396122  4.935396122     0.283185075  0.224683682  0.224683682

VASP's OUTCAR for TaSbF10, relaxed in r2SCAN+D3(BJ)
  FREE ENERGIE OF THE ION-ELECTRON SYSTEM (eV)
  ---------------------------------------------------
  free  energy   TOTEN  =      -287.12772626 eV
  energy  without entropy=     -287.12772626  energy(sigma->0) =     -287.12772626
 Edisp (eV)   -1.04038
  in kB      -3.66715    -3.66507    -3.87824    -0.02745     0.00870    -0.05085
  external pressure =       -3.74 kB  Pullay stress =        0.00 kB
 VOLUME and BASIS-vectors are now :
 -----------------------------------------------------------------------------
  energy-cutoff  :      600.00
  volume of cell :      353.68
      direct lattice vectors                 reciprocal lattice vectors
     5.596963438 -0.004639081  0.006165505     0.178703368 -0.033529083 -0.057052984
     1.354380248  7.211104084  0.004392489     0.000114006  0.138653100  0.000833313
     2.787905149 -0.054968553  8.764678863    -0.000125766 -0.000045901  0.114134028
  length of vectors
     5.596968756  7.337192055  9.197555775     0.190562683  0.138655651  0.114134106

VASP's OUTCAR for TaSbF10, relaxed in r2SCAN+D4
  FREE ENERGIE OF THE ION-ELECTRON SYSTEM (eV)
  ---------------------------------------------------
  free  energy   TOTEN  =      -286.99136992 eV
  energy  without entropy=     -286.99136992  energy(sigma->0) =     -286.99136992
  Edisp (eV):   -0.89932
  in kB      -3.68619    -3.69601    -4.10506     0.00412    -0.06817    -0.05503
  external pressure =       -3.83 kB  Pullay stress =        0.00 kB
 VOLUME and BASIS-vectors are now :
 -----------------------------------------------------------------------------
  energy-cutoff  :      600.00
  volume of cell :      355.73
      direct lattice vectors                 reciprocal lattice vectors
     5.603355511 -0.005212782  0.005532440     0.178489517 -0.033421725 -0.056835879
     1.355196713  7.222209566  0.008967999     0.000128055  0.138436832  0.000741215
     2.790105362 -0.049651301  8.791348007    -0.000112455 -0.000120186  0.113783210
  length of vectors
     5.603360667  7.348261670  9.223608457     0.190278314  0.138438876  0.113783329

VASP's OUTCAR for TaSbF10, relaxed in r2SCAN+rVV10
  FREE ENERGIE OF THE ION-ELECTRON SYSTEM (eV)
  ---------------------------------------------------
  free  energy   TOTEN  =      -279.04880604 eV
  energy  without entropy=     -279.04880604  energy(sigma->0) =     -279.04880604
  in kB      -4.02927    -3.76883    -3.67766     0.11058    -0.03156     0.08982
  external pressure =       -3.83 kB  Pullay stress =        0.00 kB
 VOLUME and BASIS-vectors are now :
 -----------------------------------------------------------------------------
  energy-cutoff  :      600.00
  volume of cell :      341.56
      direct lattice vectors                 reciprocal lattice vectors
     5.561036356  0.018333277  0.004187878     0.179976511 -0.033484111 -0.057796948
     1.328059097  7.149622355 -0.006562788    -0.000461962  0.139954033  0.000757179
     2.754173545 -0.037426025  8.598027012    -0.000088015  0.000123135  0.116334482
  length of vectors
     5.561068153  7.271924357  9.028451757     0.191971918  0.139956843  0.116334580

VASP's OUTCAR for BiSbF8, relaxed in r2SCAN+D3(BJ)
  FREE ENERGIE OF THE ION-ELECTRON SYSTEM (eV)
  ---------------------------------------------------
  free  energy   TOTEN  =      -269.24515458 eV
  energy  without entropy=     -269.24515458  energy(sigma->0) =     -269.24515458
 Edisp (eV)   -1.11792
  in kB      -5.06387    -5.12558    -5.02109     0.00000     0.00000     0.07262
  external pressure =       -5.07 kB  Pullay stress =        0.00 kB
 VOLUME and BASIS-vectors are now :
 -----------------------------------------------------------------------------
  energy-cutoff  :      600.00
  volume of cell :      289.70
      direct lattice vectors                 reciprocal lattice vectors
     6.306563789  0.000000000  0.001815626     0.158552598 -0.000000000  0.042921559
     0.000000000  6.655444345  0.000000000    -0.000000000  0.150252928  0.000000000
    -1.868318991 -0.000000000  6.901585972    -0.000041711  0.000000000  0.144882941
  length of vectors
     6.306564050  6.655444345  7.150000335     0.164259509  0.150252928  0.144882947

VASP's OUTCAR for BiSbF8, relaxed in r2SCAN+D4
  FREE ENERGIE OF THE ION-ELECTRON SYSTEM (eV)
  ---------------------------------------------------
  free  energy   TOTEN  =      -269.21595912 eV
  energy  without entropy=     -269.21595912  energy(sigma->0) =     -269.21595912
  Edisp (eV):   -1.08695
  in kB      -1.85944    -2.04117    -1.85307     0.00000     0.00000     0.00960
  external pressure =       -1.92 kB  Pullay stress =        0.00 kB
 VOLUME and BASIS-vectors are now :
 -----------------------------------------------------------------------------
  energy-cutoff  :      600.00
  volume of cell :      290.20
      direct lattice vectors                 reciprocal lattice vectors
     6.312224709  0.000000000  0.001773782     0.158410691 -0.000000000  0.042913851
     0.000000000  6.659611398  0.000000000    -0.000000000  0.150158912  0.000000000
    -1.870043871 -0.000000000  6.903014721    -0.000040705  0.000000000  0.144853216
  length of vectors
     6.312224958  6.659611398  7.151830278     0.164120522  0.150158912  0.144853221

VASP's OUTCAR for BiSbF8, relaxed in r2SCAN+rVV10
  FREE ENERGIE OF THE ION-ELECTRON SYSTEM (eV)
  ---------------------------------------------------
  free  energy   TOTEN  =      -262.17184757 eV
  energy  without entropy=     -262.17184757  energy(sigma->0) =     -262.17184757
  in kB      -1.14750    -1.31945    -1.53474     0.00000     0.00000    -0.07509
  external pressure =       -1.33 kB  Pullay stress =        0.00 kB
 VOLUME and BASIS-vectors are now :
 -----------------------------------------------------------------------------
  energy-cutoff  :      600.00
  volume of cell :      285.96
      direct lattice vectors                 reciprocal lattice vectors
     6.260087226 -0.000000000 -0.027774371     0.159930065  0.000000000  0.042346872
    -0.000000000  6.631743244  0.000000000     0.000000000  0.150789915  0.000000000
    -1.825973783  0.000000000  6.896096206     0.000644126  0.000000000  0.145180132
  length of vectors
     6.260148839  6.631743244  7.133745380     0.165441480  0.150789915  0.145181561

VASP's OUTCAR for Ta4F20 gas, relaxed in r2SCAN+D3(BJ)
  FREE ENERGIE OF THE ION-ELECTRON SYSTEM (eV)
  ---------------------------------------------------
  free  energy   TOTEN  =      -349.15213123 eV
  energy  without entropy=     -349.15213123  energy(sigma->0) =     -349.15213123
 Edisp (eV)   -0.26796
  in kB      -0.15968    -0.15495    -0.19107    -0.00936    -0.00486    -0.00414
  external pressure =       -0.17 kB  Pullay stress =        0.00 kB
 VOLUME and BASIS-vectors are now :
 -----------------------------------------------------------------------------
  energy-cutoff  :      600.00
  volume of cell :     6182.70
      direct lattice vectors                 reciprocal lattice vectors
    17.143440000  0.000000000  0.000000000     0.058331350 -0.000000000 -0.000000000
     0.000000000 18.464850000 -0.000000000    -0.000000000  0.054156952  0.000000000
     0.000000000 -0.000000000 19.531450000    -0.000000000  0.000000000  0.051199476
  length of vectors
    17.143440000 18.464850000 19.531450000     0.058331350  0.054156952  0.051199476

VASP's OUTCAR for Ta4F20 gas, relaxed in r2SCAN+D4
  FREE ENERGIE OF THE ION-ELECTRON SYSTEM (eV)
  ---------------------------------------------------
  free  energy   TOTEN  =      -349.11335968 eV
  energy  without entropy=     -349.11335968  energy(sigma->0) =     -349.11335968
  Edisp (eV):   -0.22914
  in kB      -0.15551    -0.15062    -0.18673    -0.00931    -0.00486    -0.00406
  external pressure =       -0.16 kB  Pullay stress =        0.00 kB
 VOLUME and BASIS-vectors are now :
 -----------------------------------------------------------------------------
  energy-cutoff  :      600.00
  volume of cell :     6182.70
      direct lattice vectors                 reciprocal lattice vectors
    17.143440000  0.000000000  0.000000000     0.058331350 -0.000000000 -0.000000000
     0.000000000 18.464850000 -0.000000000    -0.000000000  0.054156952  0.000000000
     0.000000000 -0.000000000 19.531450000    -0.000000000  0.000000000  0.051199476
  length of vectors
    17.143440000 18.464850000 19.531450000     0.058331350  0.054156952  0.051199476

VASP's OUTCAR for Ta4F20 gas, relaxed in r2SCAN+rVV10
  FREE ENERGIE OF THE ION-ELECTRON SYSTEM (eV)
  ---------------------------------------------------
  free  energy   TOTEN  =      -340.67019805 eV
  energy  without entropy=     -340.67019805  energy(sigma->0) =     -340.67019805
  in kB      -0.14658    -0.15718    -0.19211     0.00868    -0.00772    -0.00661
  external pressure =       -0.17 kB  Pullay stress =        0.00 kB
 VOLUME and BASIS-vectors are now :
 -----------------------------------------------------------------------------
  energy-cutoff  :      600.00
  volume of cell :     6182.70
      direct lattice vectors                 reciprocal lattice vectors
    17.143440000  0.000000000  0.000000000     0.058331350 -0.000000000 -0.000000000
     0.000000000 18.464850000 -0.000000000    -0.000000000  0.054156952  0.000000000
     0.000000000 -0.000000000 19.531450000    -0.000000000  0.000000000  0.051199476
  length of vectors
    17.143440000 18.464850000 19.531450000     0.058331350  0.054156952  0.051199476

VASP's OUTCAR for F2 gas, relaxed in r2SCAN+D3(BJ)
  FREE ENERGIE OF THE ION-ELECTRON SYSTEM (eV)
  ---------------------------------------------------
  free  energy   TOTEN  =        -6.18932598 eV
  energy  without entropy=       -6.18932598  energy(sigma->0) =       -6.18932598
 Edisp (eV)   -0.00110
  in kB      -0.06506    -0.04930    -0.07757    -0.00098    -0.00220    -0.00186
  external pressure =       -0.06 kB  Pullay stress =        0.00 kB
 VOLUME and BASIS-vectors are now :
 -----------------------------------------------------------------------------
  energy-cutoff  :      600.00
  volume of cell :     1742.29
      direct lattice vectors                 reciprocal lattice vectors
    11.418640000 -0.000000000 -0.000000000     0.087576104 -0.000000000 -0.000000000
     0.000000000 11.924200000  0.000000000     0.000000000  0.083863068 -0.000000000
     0.000000000  0.000000000 12.796060000     0.000000000 -0.000000000  0.078149055
  length of vectors
    11.418640000 11.924200000 12.796060000     0.087576104  0.083863068  0.078149055

VASP's OUTCAR for F2 gas, relaxed in r2SCAN+D4
  FREE ENERGIE OF THE ION-ELECTRON SYSTEM (eV)
  ---------------------------------------------------
  free  energy   TOTEN  =        -6.18947214 eV
  energy  without entropy=       -6.18947214  energy(sigma->0) =       -6.18947214
  Edisp (eV):   -0.00125
  in kB      -0.06507    -0.04931    -0.07761    -0.00099    -0.00219    -0.00185
  external pressure =       -0.06 kB  Pullay stress =        0.00 kB
 VOLUME and BASIS-vectors are now :
 -----------------------------------------------------------------------------
  energy-cutoff  :      600.00
  volume of cell :     1742.29
      direct lattice vectors                 reciprocal lattice vectors
    11.418640000  0.000000000  0.000000000     0.087576104 -0.000000000 -0.000000000
     0.000000000 11.924200000  0.000000000     0.000000000  0.083863068 -0.000000000
     0.000000000  0.000000000 12.796060000     0.000000000 -0.000000000  0.078149055
  length of vectors
    11.418640000 11.924200000 12.796060000     0.087576104  0.083863068  0.078149055

VASP's OUTCAR for F2 gas, relaxed in r2SCAN+rVV10
  FREE ENERGIE OF THE ION-ELECTRON SYSTEM (eV)
  ---------------------------------------------------
  free  energy   TOTEN  =        -5.58025642 eV
  energy  without entropy=       -5.58025642  energy(sigma->0) =       -5.58025642
  in kB      -0.06773    -0.05287    -0.08516    -0.00197     0.00069     0.00017
  external pressure =       -0.07 kB  Pullay stress =        0.00 kB
 VOLUME and BASIS-vectors are now :
 -----------------------------------------------------------------------------
  energy-cutoff  :      600.00
  volume of cell :     1742.29
      direct lattice vectors                 reciprocal lattice vectors
    11.418640000 -0.000000000  0.000000000     0.087576104 -0.000000000 -0.000000000
     0.000000000 11.924200000  0.000000000     0.000000000  0.083863068 -0.000000000
     0.000000000  0.000000000 12.796060000    -0.000000000  0.000000000  0.078149055
  length of vectors
    11.418640000 11.924200000 12.796060000     0.087576104  0.083863068  0.078149055

VASP's OUTCAR for BiF5 gas, relaxed in r2SCAN+D3(BJ)
  FREE ENERGIE OF THE ION-ELECTRON SYSTEM (eV)
  ---------------------------------------------------
  free  energy   TOTEN  =       -84.63108060 eV
  energy  without entropy=      -84.63108060  energy(sigma->0) =      -84.63108060
 Edisp (eV)   -0.02740
  in kB      -0.04937    -0.09496    -0.10785    -0.00085     0.00189    -0.00953
  external pressure =       -0.08 kB  Pullay stress =        0.00 kB
 VOLUME and BASIS-vectors are now :
 -----------------------------------------------------------------------------
  energy-cutoff  :      600.00
  volume of cell :     2888.53
      direct lattice vectors                 reciprocal lattice vectors
    14.046370000 -0.000000000  0.000000000     0.071192771 -0.000000000 -0.000000000
     0.000000000 14.287300000 -0.000000000     0.000000000  0.069992231  0.000000000
     0.000000000 -0.000000000 14.393350000     0.000000000  0.000000000  0.069476529
  length of vectors
    14.046370000 14.287300000 14.393350000     0.071192771  0.069992231  0.069476529

VASP's OUTCAR for BiF5 gas, relaxed in r2SCAN+D4
  FREE ENERGIE OF THE ION-ELECTRON SYSTEM (eV)
  ---------------------------------------------------
  free  energy   TOTEN  =       -84.63520632 eV
  energy  without entropy=      -84.63520632  energy(sigma->0) =      -84.63520632
  Edisp (eV):   -0.03152
  in kB      -0.04977    -0.09529    -0.10812    -0.00086     0.00186    -0.00949
  external pressure =       -0.08 kB  Pullay stress =        0.00 kB
 VOLUME and BASIS-vectors are now :
 -----------------------------------------------------------------------------
  energy-cutoff  :      600.00
  volume of cell :     2888.53
      direct lattice vectors                 reciprocal lattice vectors
    14.046370000 -0.000000000  0.000000000     0.071192771 -0.000000000 -0.000000000
     0.000000000 14.287300000 -0.000000000     0.000000000  0.069992231  0.000000000
     0.000000000 -0.000000000 14.393350000     0.000000000  0.000000000  0.069476529
  length of vectors
    14.046370000 14.287300000 14.393350000     0.071192771  0.069992231  0.069476529

VASP's OUTCAR for BiF5 gas, relaxed in r2SCAN+rVV10
  FREE ENERGIE OF THE ION-ELECTRON SYSTEM (eV)
  ---------------------------------------------------
  free  energy   TOTEN  =       -82.41423326 eV
  energy  without entropy=      -82.41423326  energy(sigma->0) =      -82.41423326
  in kB      -0.05779    -0.10576    -0.10464     0.00078     0.00530    -0.01017
  external pressure =       -0.09 kB  Pullay stress =        0.00 kB
 VOLUME and BASIS-vectors are now :
 -----------------------------------------------------------------------------
  energy-cutoff  :      600.00
  volume of cell :     2888.53
      direct lattice vectors                 reciprocal lattice vectors
    14.046370000 -0.000000000 -0.000000000     0.071192771 -0.000000000 -0.000000000
     0.000000000 14.287300000 -0.000000000     0.000000000  0.069992231 -0.000000000
     0.000000000  0.000000000 14.393350000     0.000000000  0.000000000  0.069476529
  length of vectors
    14.046370000 14.287300000 14.393350000     0.071192771  0.069992231  0.069476529

VASP's OUTCAR for SbF5 gas, relaxed in r2SCAN+D3(BJ)
  FREE ENERGIE OF THE ION-ELECTRON SYSTEM (eV)
  ---------------------------------------------------
  free  energy   TOTEN  =       -54.79812360 eV
  energy  without entropy=      -54.79812360  energy(sigma->0) =      -54.79812360
 Edisp (eV)   -0.02750
  in kB      -0.07965    -0.05130    -0.09923    -0.00583    -0.00937     0.00464
  external pressure =       -0.08 kB  Pullay stress =        0.00 kB
 VOLUME and BASIS-vectors are now :
 -----------------------------------------------------------------------------
  energy-cutoff  :      600.00
  volume of cell :     2659.59
      direct lattice vectors                 reciprocal lattice vectors
    13.516770000 -0.000000000 -0.000000000     0.073982172 -0.000000000 -0.000000000
     0.000000000 13.894720000  0.000000000     0.000000000  0.071969784 -0.000000000
     0.000000000  0.000000000 14.160960000     0.000000000 -0.000000000  0.070616681
  length of vectors
    13.516770000 13.894720000 14.160960000     0.073982172  0.071969784  0.070616681

VASP's OUTCAR for SbF5 gas, relaxed in r2SCAN+D4
  FREE ENERGIE OF THE ION-ELECTRON SYSTEM (eV)
  ---------------------------------------------------
  free  energy   TOTEN  =       -54.80127831 eV
  energy  without entropy=      -54.80127831  energy(sigma->0) =      -54.80127831
  Edisp (eV):   -0.03067
  in kB      -0.05683    -0.02852    -0.07622    -0.00533    -0.01028     0.00522
  external pressure =       -0.05 kB  Pullay stress =        0.00 kB
 VOLUME and BASIS-vectors are now :
 -----------------------------------------------------------------------------
  energy-cutoff  :      600.00
  volume of cell :     2659.59
      direct lattice vectors                 reciprocal lattice vectors
    13.516770000 -0.000000000 -0.000000000     0.073982172 -0.000000000 -0.000000000
     0.000000000 13.894720000  0.000000000     0.000000000  0.071969784 -0.000000000
     0.000000000  0.000000000 14.160960000     0.000000000 -0.000000000  0.070616681
  length of vectors
    13.516770000 13.894720000 14.160960000     0.073982172  0.071969784  0.070616681

VASP's OUTCAR for SbF5 gas, relaxed in r2SCAN+rVV10
  FREE ENERGIE OF THE ION-ELECTRON SYSTEM (eV)
  ---------------------------------------------------
  free  energy   TOTEN  =       -52.70996050 eV
  energy  without entropy=      -52.70996050  energy(sigma->0) =      -52.70996050
  in kB      -0.07790    -0.05107    -0.09953    -0.00432    -0.01038     0.00469
  external pressure =       -0.08 kB  Pullay stress =        0.00 kB
 VOLUME and BASIS-vectors are now :
 -----------------------------------------------------------------------------
  energy-cutoff  :      600.00
  volume of cell :     2659.59
      direct lattice vectors                 reciprocal lattice vectors
    13.516770000  0.000000000 -0.000000000     0.073982172 -0.000000000 -0.000000000
     0.000000000 13.894720000  0.000000000    -0.000000000  0.071969784 -0.000000000
     0.000000000  0.000000000 14.160960000     0.000000000 -0.000000000  0.070616681
  length of vectors
    13.516770000 13.894720000 14.160960000     0.073982172  0.071969784  0.070616681

VASP's OUTCAR for TaF5 gas, relaxed in r2SCAN+D3(BJ)
  FREE ENERGIE OF THE ION-ELECTRON SYSTEM (eV)
  ---------------------------------------------------
  free  energy   TOTEN  =       -86.53921954 eV
  energy  without entropy=      -86.53921954  energy(sigma->0) =      -86.53921954
 Edisp (eV)   -0.02435
  in kB      -0.09430    -0.09975    -0.11194    -0.00100    -0.00066    -0.00431
  external pressure =       -0.10 kB  Pullay stress =        0.00 kB
 VOLUME and BASIS-vectors are now :
 -----------------------------------------------------------------------------
  energy-cutoff  :      600.00
  volume of cell :     2708.92
      direct lattice vectors                 reciprocal lattice vectors
    13.524860000  0.000000000  0.000000000     0.073937919 -0.000000000 -0.000000000
     0.000000000 14.135950000  0.000000000     0.000000000  0.070741620 -0.000000000
     0.000000000  0.000000000 14.168990000     0.000000000 -0.000000000  0.070576661
  length of vectors
    13.524860000 14.135950000 14.168990000     0.073937919  0.070741620  0.070576661

VASP's OUTCAR for TaF5 gas, relaxed in r2SCAN+D4
  FREE ENERGIE OF THE ION-ELECTRON SYSTEM (eV)
  ---------------------------------------------------
  free  energy   TOTEN  =       -86.53951874 eV
  energy  without entropy=      -86.53951874  energy(sigma->0) =      -86.53951874
  Edisp (eV):   -0.02466
  in kB      -0.09410    -0.09955    -0.11157    -0.00117    -0.00077    -0.00441
  external pressure =       -0.10 kB  Pullay stress =        0.00 kB
 VOLUME and BASIS-vectors are now :
 -----------------------------------------------------------------------------
  energy-cutoff  :      600.00
  volume of cell :     2708.92
      direct lattice vectors                 reciprocal lattice vectors
    13.524860000  0.000000000  0.000000000     0.073937919 -0.000000000 -0.000000000
     0.000000000 14.135950000  0.000000000     0.000000000  0.070741620 -0.000000000
     0.000000000  0.000000000 14.168990000     0.000000000 -0.000000000  0.070576661
  length of vectors
    13.524860000 14.135950000 14.168990000     0.073937919  0.070741620  0.070576661

VASP's OUTCAR for TaF5 gas, relaxed in r2SCAN+rVV10
  FREE ENERGIE OF THE ION-ELECTRON SYSTEM (eV)
  ---------------------------------------------------
  free  energy   TOTEN  =       -84.37740725 eV
  energy  without entropy=      -84.37740725  energy(sigma->0) =      -84.37740725
  in kB      -0.08354    -0.08602    -0.10960    -0.00402    -0.00027     0.00439
  external pressure =       -0.09 kB  Pullay stress =        0.00 kB
 VOLUME and BASIS-vectors are now :
 -----------------------------------------------------------------------------
  energy-cutoff  :      600.00
  volume of cell :     2708.92
      direct lattice vectors                 reciprocal lattice vectors
    13.524860000  0.000000000  0.000000000     0.073937919 -0.000000000 -0.000000000
     0.000000000 14.135950000  0.000000000     0.000000000  0.070741620 -0.000000000
     0.000000000  0.000000000 14.168990000     0.000000000 -0.000000000  0.070576661
  length of vectors
    13.524860000 14.135950000 14.168990000     0.073937919  0.070741620  0.070576661
